# Phonons of KSe2BrO4 in DFT: KSe5Br3N4O3

Calculated with VASP (r²SCAN+rVV10) and phonopy.

## The displacements

| Run | Atom | Displacement (Å) | Energy above the undisplaced cell (meV) | Restoring force over displacement (eV/Å²) | Electronic steps |
| --- | --- | --- | --- | --- | --- |
| 1 | O 1 | −0.0169 0.0000 −0.0107 | 2.45 | 11.002 | 11 |
| 2 | O 1 | 0.0000 −0.0161 0.0119 | 0.44 | 3.607 | 12 |
| 3 | O 17 | 0.0000 −0.0161 0.0119 | 2.43 | 10.961 | 12 |
| 4 | O 17 | −0.0169 0.0000 −0.0107 | 1.67 | 6.693 | 12 |
| 5 | K 33 | 0.0110 −0.0094 0.0139 | 0.90 | 2.466 | 12 |
| 6 | Se 41 | −0.0169 0.0000 −0.0107 | 4.45 | 22.420 | 12 |
| 7 | Se 41 | 0.0000 −0.0161 0.0119 | 10.62 | 50.610 | 11 |
| 8 | Br 57 | 0.0110 −0.0094 0.0139 | 0.82 | 2.088 | 12 |
| 9 | O 1 | 0.0169 0.0000 0.0107 | 2.64 | 10.988 | 12 |
| 10 | O 1 | 0.0000 0.0161 −0.0119 | 1.03 | 3.479 | 11 |
| 11 | O 17 | 0.0000 0.0161 −0.0119 | 2.68 | 11.186 | 12 |
| 12 | K 33 | −0.0110 0.0094 −0.0139 | 0.77 | 2.488 | 12 |
| 13 | Se 41 | 0.0169 0.0000 0.0107 | 4.96 | 21.239 | 12 |
| 14 | Se 41 | 0.0000 0.0161 −0.0119 | 8.67 | 45.674 | 12 |
| 15 | Br 57 | −0.0110 0.0094 −0.0139 | 0.71 | 2.161 | 12 |
| 16 | O 17 | 0.0169 0.0000 0.0107 | 1.67 | 6.694 | 12 |

## The run that the report quotes

```
DAV:   5    -0.649695520743E+03    0.52531E-02   -0.15885E-02   832   0.788E-01    0.283E-01
DAV:   6    -0.649696116570E+03   -0.59583E-03   -0.11497E-02   928   0.352E-01    0.172E-01
DAV:   7    -0.649695779555E+03    0.33702E-03   -0.16160E-03   824   0.267E-01    0.476E-02
DAV:   8    -0.649695829075E+03   -0.49520E-04   -0.41736E-04   728   0.664E-02    0.281E-02
DAV:   9    -0.649695833702E+03   -0.46276E-05   -0.31949E-05   816   0.264E-02    0.111E-02
DAV:  10    -0.649695829697E+03    0.40054E-05   -0.70960E-06   528   0.157E-02    0.540E-03
DAV:  11    -0.649695828283E+03    0.14139E-05   -0.41919E-06   456   0.838E-03
   1 F= -.64969583E+03 E0= -.64969583E+03  d E =-.913956E-13
```

```
  FREE ENERGIE OF THE ION-ELECTRON SYSTEM (eV)
  ---------------------------------------------------
  free  energy   TOTEN  =      -649.69582828 eV

  energy  without entropy=     -649.69582828  energy(sigma->0) =     -649.69582828
 POSITION                                       TOTAL-FORCE (eV/Angst)
 -----------------------------------------------------------------------------------
     -1.27785      5.86935      4.21604        -0.004879     -0.029248     -0.016339
     -6.38927      5.86935      4.21604         0.004879     -0.029248     -0.016339
     -1.27785     -2.85997      4.21604        -0.002123     -0.022703     -0.002056
     -6.38927     -2.85997      4.21604         0.002123     -0.022703     -0.002056
     -1.27785      2.85997      4.21604         0.000166      0.029059     -0.011373
     -6.38927      2.85997      4.21604        -0.000166      0.029059     -0.011373
     -1.27785     -5.86935      4.21604        -0.000468      0.023949     -0.006728
     -6.38927     -5.86935      4.21604         0.000468      0.023949     -0.006728
     -3.83356      2.85997      2.24852         0.000000      0.034159      0.008204
     -8.94498      2.85997      2.24852         0.001517      0.026591      0.008833
     -3.83356     -5.86935      2.24852         0.000000      0.029079      0.010268
     -8.94498     -5.86935      2.24852        -0.001517      0.026591      0.008833
     -3.83356      5.86935      2.24852         0.000000     -0.622277      0.637162
     -8.94498      5.86935      2.24852         0.000200     -0.026303      0.008974
     -3.83356     -2.85997      2.24852         0.000000     -0.023560      0.005370
     -8.94498     -2.85997      2.24852        -0.000200     -0.026303      0.008974
     -2.55571      6.04047      6.46456         0.001416     -0.007650     -0.003203
     -7.66713     -2.68885      0.00000         0.005292     -0.007749     -0.004708
     -2.55571     -2.68885      6.46456         0.016184     -0.079238      0.011062
     -7.66713      6.04047      0.00000        -0.005075     -0.008411      0.002049
     -2.55571      2.68885      6.46456         0.003404      0.009681     -0.002564
     -7.66713     -6.04047      0.00000        -0.002868      0.008592      0.001119
     -2.55571     -6.04047      6.46456        -0.004296      0.007897      0.003352
     -7.66713      2.68885      0.00000         0.003920      0.008178     -0.001794
     -5.11142      2.68885      6.46456        -0.003404      0.009681     -0.002564
      0.00000     -6.04047      6.46456        -0.003920      0.008178     -0.001794
     -5.11142      2.68885      0.00000         0.004296      0.007897      0.003352
      0.00000      2.68885      6.46456         0.002868      0.008592      0.001119
     -5.11142     -2.68885      0.00000        -0.001416     -0.007650     -0.003203
      0.00000     -2.68885      6.46456         0.005075     -0.008411      0.002049
     -5.11142     -2.68885      6.46456        -0.016184     -0.079238      0.011062
      0.00000      6.04047      6.46456        -0.005292     -0.007749     -0.004708
     -1.27785     -4.36466      8.43117         0.013457     -0.009241     -0.005286
     -6.38927      4.36466      1.96662        -0.013457     -0.009241     -0.005286
     -1.27785      4.36466      8.43117        -0.000302     -0.001188     -0.005014
     -6.38927     -4.36466      1.96662         0.000302     -0.001188     -0.005014
     -3.83356      4.36466      4.49794         0.000000     -0.010048      0.016817
     -8.94498     -4.36466     -1.96662        -0.000514     -0.000628      0.005505
     -3.83356     -4.36466      4.49794         0.000000      0.001701      0.002942
     -8.94498      4.36466     -1.96662         0.000514     -0.000628      0.005505
     -3.83356     -1.84370      7.47754         0.000000      0.766890     -0.721557
     -8.94498      6.90169      1.00108         0.005194      0.022819     -0.031998
     -3.83356     -1.82763      1.00108         0.000000      0.019535     -0.025276
     -8.94498     -1.82763      1.00108        -0.005194      0.022819     -0.031998
     -3.83356      1.82763      1.00108         0.000000     -0.023257     -0.034530
     -8.94498      1.82763      1.00108        -0.006239     -0.022330     -0.030974
     -3.83356      1.82763      7.46563         0.000000     -0.036438     -0.032537
     -8.94498     -6.90169      1.00108         0.006239     -0.022330     -0.030974
     -1.27785      1.82763      5.46348        -0.007697     -0.024068      0.034671
     -6.38927      1.82763      5.46348         0.007697     -0.024068      0.034671
     -1.27785     -6.90169      5.46348         0.006150     -0.017178      0.029250
     -6.38927      1.82763     -1.00108        -0.006150     -0.017178      0.029250
     -1.27785      6.90169      5.46348         0.004794      0.022333      0.042460
     -6.38927     -1.82763     -1.00108        -0.004794      0.022333      0.042460
     -1.27785     -1.82763      5.46348        -0.016283      0.026896      0.041267
     -6.38927     -1.82763      5.46348         0.016283      0.026896      0.041267
     -1.27785      0.00000      8.21315         0.009368      0.002568     -0.002760
     -6.38927     -0.00000      8.21315        -0.009368      0.002568     -0.002760
     -1.27785      0.00000      1.74859        -0.001038      0.000039     -0.005060
     -6.38927      0.00000      1.74859         0.001038      0.000039     -0.005060
     -3.83356      0.00000     -1.74859         0.000000     -0.002707      0.001952
     -8.94498     -0.00000     -1.74859         0.001061     -0.000789      0.004536
     -3.83356     -0.00000      4.71597         0.000000      0.003166      0.004746
     -8.94498     -0.00000      4.71597        -0.001061     -0.000789      0.004536
 -----------------------------------------------------------------------------------
    total drift:                                0.000006     -0.000796     -0.000276
```

## Frequencies at the wave vectors that the supercell holds, in THz

(−0.250, 0.500, 0.500): 0.76 1.44 1.59 1.90 2.04 2.06 2.17 2.30 2.40 2.42 2.79 2.90 2.91 3.01 3.15 3.35 3.51 3.94 4.52 4.54 4.59 4.81 5.04 5.13 5.70 5.86 6.82 7.10 7.24 7.69 8.11 8.13 8.86 9.23 9.95 10.15 14.88 15.18 15.18 15.33 16.70 17.36 19.48 19.93 28.44 28.51 28.52 28.98

(0.500, 0.000, 0.000): 1.70 1.70 1.98 1.98 2.07 2.07 2.24 2.24 2.57 2.57 2.74 2.74 2.91 2.91 3.53 3.53 3.64 3.64 4.38 4.38 5.17 5.17 5.58 5.58 6.34 6.34 6.84 6.84 7.28 7.28 7.42 7.42 9.55 9.55 10.22 10.22 15.57 15.57 15.82 15.82 17.86 17.86 18.71 18.71 28.34 28.34 28.62 28.62

Further known sources of error: the phonons' missing dipole–dipole term.
